# Thermodynamic integration for BaBr2: Ba5Mg4Br18

Its self-consistent runs, the preliminary ones and those for corrections included. Energies and band edges depend on the cutoff and k-points, and different programs and functionals share no zero
| Program | Functional | Cutoff (eV) | Cell | Å³/atom | k-points | Energy (eV) | Pressure (GPa) | Largest force (eV/Å) |
| --- | --- | --- | --- | --- | --- | --- | --- | --- |
| VASP | r2scan+rvv10 | 600 | Ba4Br8 | 33.655 | 10 | −244.64339 | 0.018 | 0.0034 |
| VASP | r2scan+rvv10 | 600 | Ba8Br16 | 33.556 | 4 | −488.23486 | 0.639 | 0.7957 |
| VASP | r2scan+rvv10 | 600 | Ba8Br16 | 42.605 | 3 | −480.29514 | −0.090 | 1.8597 |
| VASP | r2scan+rvv10 | 600 | Ba12Br24 | 51.035 | 3 | −716.96553 | −0.067 | 3.8572 |
| VASP | r2scan+rvv10 | 600 | Ba12Br24 | 42.319 | 3 | −722.88116 | 0.113 | 2.1578 |
| VASP | r2scan+rvv10 | 600 | Ba8Br16 | 38.626 | 4 | −484.38589 | 0.055 | 1.7682 |
| VASP | r2scan+rvv10 | 600 | Ba8Br16 | 35.906 | 3 | −486.78201 | −0.182 | 1.2207 |
| VASP | r2scan+rvv10 | 600 | Ba12Br24 | 53.306 | 3 | −716.71400 | −1.007 | 1.5164 |
| VASP | r2scan+rvv10 | 600 | Ba12Br24 | 38.301 | 3 | −727.64910 | −0.806 | 1.9070 |
| VASP | r2scan+rvv10 | 600 | Ba8Br16 | 43.492 | 4 | −479.36490 | 0.044 | 2.0773 |
| VASP | r2scan+rvv10 | 600 | Ba8Br16 | 36.776 | 3 | −486.99789 | −0.964 | 1.4632 |
| VASP | r2scan+rvv10 | 600 | Ba12Br24 | 34.936 | 3 | −732.29956 | −0.498 | 0.8025 |
| VASP | r2scan+rvv10 | 600 | Ba12Br24 | 34.742 | 3 | −730.62271 | 0.566 | 1.1751 |
| VASP | r2scan+rvv10 | 600 | Ba8Br16 | 37.922 | 4 | −484.98353 | −0.854 | 1.3316 |
| VASP | r2scan+rvv10 | 600 | Ba8Br16 | 52.404 | 3 | −477.95056 | −1.572 | 1.4905 |
| VASP | r2scan+rvv10 | 600 | Ba12Br24 | 46.809 | 3 | −720.40667 | −0.383 | 2.3803 |
| VASP | r2scan+rvv10 | 600 | Ba12Br24 | 42.727 | 3 | −722.32262 | −0.305 | 2.3934 |
